# Charges and bonding: KV12Ag2Au9O36, polymorph S374

Calculated with VASP (r²SCAN+rVV10, r²SCAN and HSE06).

The nominal charges in KV12Ag2Au9O36 are K +1, V +5, Ag +1, Au +1 and O -2.

Charges and bonding of KV12Ag2Au9O36 in polymorph S374
Structure: S374 (P1), 60 atoms
Method: Bader basins of the density in r²SCAN with rVV10, by critic2

Bader charges (e) and basin volumes (Å³), as each element's mean (± is the change with lighter settings and to HSE06, and at least 0.01)
K: +0.87 ± 0.01, nominal charge +1, volume 18.6
V: +2.21 ± 0.07, nominal charge +5, volume 7.7, sites from +2.19 to +2.23
Ag: +0.79 ± 0.01, nominal charge +1, volume 18.5, sites from +0.73 to +0.85
Au: +0.54 ± 0.01, nominal charge +1, volume 23.3, sites from +0.45 to +0.62
O: -0.94 ± 0.02, nominal charge -2, volume 14.8, sites from -1.10 to -0.81
Nominal charges are assumed with the formula, for every polymorph alike, and need not be this structure's oxidation states

Hirshfeld charges (e), as each element's mean
K +0.25, V +0.53, Ag +0.39, Au +0.30, O -0.28

Least density on the line between neighbours (e/Å³), as a mean, with their mean distance and the ELF there
V–O: 1.31 at 1.73 Å, ELF 0.30
Au–O: 0.84 at 2.00 Å, ELF 0.23
Ag–O: 0.28 at 2.41 Å, ELF 0.09
Au–Au: 0.23 at 2.98 Å, ELF 0.16
Ag–Au: 0.16 at 3.09 Å, ELF 0.10
K–O: 0.12 at 2.71 Å, ELF 0.03
Ag–Ag: 0.08 at 3.35 Å, ELF 0.04
K–Au: 0.04 at 3.54 Å, ELF 0.02

Range of the smooth density's electrostatic energy at the nuclei, among each element's sites (eV; not core levels: no exchange, correlation or one-centre terms)
K 0.00, V 0.58, Ag 0.58, Au 0.64, O 1.40

Wall time and hardware
Rough PBE steps, only to start the orbitals (for the charges), in VASP at 600 eV, 60 atoms of S374 (P1), 8 k-points, 352 bands: 1449 s on 16 CPU cores (AMD EPYC)
r²SCAN+rVV10, self-consistent (for the charges), in VASP at 600 eV, 60 atoms of S374 (P1), 8 k-points, 352 bands: 4907 s on 16 CPU cores (AMD EPYC)
r²SCAN+rVV10, ELF of converged orbitals (for the charges), in VASP at 600 eV, 60 atoms of S374 (P1), 8 k-points, 352 bands: 26 s on 16 CPU cores (AMD EPYC)
Rough PBE steps, only to start the orbitals (for the charges' error bars), in VASP at 500 eV, 60 atoms of S374 (P1), 4 k-points, 349 bands: 400 s on 16 CPU cores (Intel(R) Xeon(R) Processor)
r²SCAN, self-consistent (for the charges' error bars), in VASP at 500 eV, 60 atoms of S374 (P1), 4 k-points, 349 bands: 514 s on 16 CPU cores (Intel(R) Xeon(R) Processor)
HSE06, self-consistent from converged r²SCAN orbitals (for the charges' error bars), in VASP at 500 eV, 60 atoms of S374 (P1), 4 k-points, 344 bands: 7223 s on 16 CPU cores (Intel(R) Xeon(R) Processor)
Bader basins in critic2, 60 atoms of S374 (P1), grid 128×144×192: 16.8 s with 16 CPU threads (AMD EPYC)
Hirshfeld charges in critic2, 60 atoms of S374 (P1), grid 128×144×192: 36.9 s with 16 CPU threads (AMD EPYC)
